# A shear to the peak of the stress for S1: LiAgH2O2

Its self-consistent runs. A gap that is reported also takes in k-points off these meshes
| Program | Functional | Cutoff (eV) | Cell | Å³/atom | k-points | Energy (eV) | Band edges on its mesh (eV) | Pressure (GPa) | Largest force (eV/Å) |
| --- | --- | --- | --- | --- | --- | --- | --- | --- | --- |
| Our DFT code | r2scan+rvv10 | 500 | Li2Ag2O4H4 | 9.621 | 74 | −17954.52851 | 5.6808 7.6727 | −0.301 | 0.0021 |
| Our DFT code | r2scan+rvv10 | 500 | Li2Ag2O4H4 | 9.717 | 74 | −17954.52324 | 5.5544 7.5596 | −0.674 | 0.0015 |
| Our DFT code | r2scan+rvv10 | 500 | Li2Ag2O4H4 | 9.717 | 74 | −17954.52282 | 5.5458 7.5209 | −0.901 | 0.0008 |
| Our DFT code | r2scan+rvv10 | 500 | Li2Ag2O4H4 | 9.717 | 74 | −17954.52379 | 5.5663 7.5619 | −0.668 | 0.0008 |
| Our DFT code | r2scan+rvv10 | 500 | Li2Ag2O4H4 | 9.621 | 74 | −17954.52794 | 5.6848 7.6733 | −0.288 | 0.0018 |
| Our DFT code | r2scan+rvv10 | 500 | Li2Ag2O4H4 | 9.621 | 74 | −17954.52773 | 5.6858 7.6793 | −0.293 | 0.0023 |
| Our DFT code | r2scan+rvv10 | 500 | Li2Ag2O4H4 | 9.535 | 74 | −17954.52974 | 5.7890 7.7703 | 0.019 | 0.0019 |
| Our DFT code | r2scan+rvv10 | 500 | Li2Ag2O4H4 | 9.541 | 74 | −17954.52976 | 5.7815 7.7642 | −0.002 | 0.0011 |
| Our DFT code | r2scan+rvv10 | 500 | Li2Ag2O4H4 | 9.304 | 74 | −17954.51160 | 6.0703 8.0539 | 0.787 | 0.0015 |
| Our DFT code | r2scan+rvv10 | 500 | Li2Ag2O4H4 | 9.500 | 74 | −17954.51975 | 5.7999 7.8248 | −0.060 | 0.0018 |
| Our DFT code | r2scan+rvv10 | 500 | Li2Ag2O4H4 | 9.484 | 74 | −17954.52037 | 5.8222 7.8373 | −0.012 | 0.0008 |
| Our DFT code | r2scan+rvv10 | 500 | Li2Ag2O4H4 | 9.482 | 74 | −17954.52037 | 5.8255 7.8404 | 0.002 | 0.0004 |
| Our DFT code | r2scan+rvv10 | 500 | Li2Ag2O4H4 | 9.402 | 74 | −17954.48734 | 5.8829 7.9428 | 0.046 | 0.0016 |
| Our DFT code | r2scan+rvv10 | 500 | Li2Ag2O4H4 | 9.417 | 74 | −17954.48746 | 5.8685 7.9292 | −0.006 | 0.0008 |
| Our DFT code | r2scan+rvv10 | 500 | Li2Ag2O4H4 | 9.416 | 74 | −17954.48744 | 5.8697 7.9303 | −0.003 | 0.0005 |
| Our DFT code | r2scan+rvv10 | 500 | Li2Ag2O4H4 | 9.350 | 74 | −17954.43036 | 5.9148 8.0225 | 0.031 | 0.0012 |
| Our DFT code | r2scan+rvv10 | 500 | Li2Ag2O4H4 | 9.358 | 74 | −17954.43038 | 5.9138 8.0199 | 0.027 | 0.0019 |
| Our DFT code | r2scan+rvv10 | 500 | Li2Ag2O4H4 | 9.364 | 74 | −17954.43035 | 5.9057 8.0114 | −0.001 | 0.0023 |
| Our DFT code | r2scan+rvv10 | 500 | Li2Ag2O4H4 | 9.312 | 74 | −17954.35312 | 5.9644 8.0936 | 0.020 | 0.0012 |
| Our DFT code | r2scan+rvv10 | 500 | Li2Ag2O4H4 | 9.323 | 74 | −17954.35284 | 5.9523 8.0840 | −0.002 | 0.0010 |
| Our DFT code | r2scan+rvv10 | 500 | Li2Ag2O4H4 | 9.283 | 74 | −17954.26390 | 6.0573 8.1550 | −0.042 | 0.0024 |
| Our DFT code | r2scan+rvv10 | 500 | Li2Ag2O4H4 | 9.276 | 74 | −17954.26328 | 6.0766 8.1650 | 0.009 | 0.0018 |
| Our DFT code | r2scan+rvv10 | 500 | Li2Ag2O4H4 | 9.228 | 74 | −17954.17655 | 6.1947 8.2389 | −0.113 | 0.0009 |
| Our DFT code | r2scan+rvv10 | 500 | Li2Ag2O4H4 | 9.206 | 74 | −17954.17600 | 6.2364 8.2668 | −0.006 | 0.0006 |
| Our DFT code | r2scan+rvv10 | 500 | Li2Ag2O4H4 | 9.205 | 74 | −17954.17569 | 6.2398 8.2689 | −0.002 | 0.0018 |
| Our DFT code | r2scan+rvv10 | 500 | Li2Ag2O4H4 | 9.300 | 74 | −17954.30874 | 6.0128 8.1250 | 0.017 | 0.0005 |
| Our DFT code | r2scan+rvv10 | 500 | Li2Ag2O4H4 | 9.304 | 74 | −17954.30866 | 6.0060 8.1198 | −0.003 | 0.0008 |
| Our DFT code | r2scan+rvv10 | 500 | Li2Ag2O4H4 | 9.240 | 74 | −17954.21771 | 6.1604 8.2187 | 0.036 | 0.0020 |
| Our DFT code | r2scan+rvv10 | 500 | Li2Ag2O4H4 | 9.248 | 74 | −17954.21758 | 6.1480 8.2091 | −0.001 | 0.0011 |
| Our DFT code | r2scan+rvv10 | 500 | Li2Ag2O4H4 | 9.262 | 74 | −17954.24022 | 6.1128 8.1873 | 0.012 | 0.0007 |
